# More states and competing phases in DFT: MoXeO3

DFT here is VASP in r²SCAN+rVV10.

S446, as DFT relaxed it:
Pc; a 15.107, b 4.836, c 5.478, α 90.0, β 91.1, γ 90.0
Mo 2a 0.748 0.731 0.135
Mo 2a 0.551 0.245 0.917
Xe 2a 0.264 0.252 0.567
Xe 2a 0.036 0.753 0.555
O 2a 0.454 0.920 0.408
O 2a 0.690 0.452 0.948
O 2a 0.768 0.971 0.894
O 2a 0.611 0.053 0.672
O 2a 0.531 0.546 0.719
O 2a 0.847 0.414 0.685
Mo has 5 O at 1.66–2.19 Å, not counting any longer bonds.

The relaxation of S446 on the coarser k-mesh, printed by the script:
step   energy/eV  volume/Å³  force/(eV/Å)  pressure/GPa  cycles
   1  -301.16118    403.195        0.4865         0.493      14
   2  -301.15647    395.158        0.5066         0.883      13
   3  -301.20286     400.31        0.0714         0.024      14
   4  -301.20418    400.124        0.0157        -0.015      17

VASP's OSZICAR for S446, on the final 5×4×2 k-mesh:
       N       E                     dE             d eps       ncg     rms          rms(c)
DAV:   1    -0.308765179806E+03   -0.30877E+03   -0.11388E+01  6672   0.406E+01    0.154E+01
DAV:   2    -0.302744538059E+03    0.60206E+01   -0.14900E+01  6487   0.523E+01    0.105E+01
DAV:   3    -0.301425710995E+03    0.13188E+01   -0.28259E+00  5863   0.191E+01    0.166E+00
DAV:   4    -0.301350154040E+03    0.75557E-01   -0.59817E-01  5680   0.488E+00    0.115E+00
DAV:   5    -0.301247159007E+03    0.10300E+00   -0.17035E-01  6080   0.425E+00    0.104E+00
DAV:   6    -0.301229608008E+03    0.17551E-01   -0.11738E-01  6038   0.343E+00    0.383E-01
DAV:   7    -0.301216960776E+03    0.12647E-01   -0.20069E-02  5832   0.101E+00    0.246E-01
DAV:   8    -0.301206804158E+03    0.10157E-01   -0.11941E-02  5846   0.725E-01    0.121E-01
DAV:   9    -0.301205964860E+03    0.83930E-03   -0.80259E-03  5800   0.469E-01    0.668E-02
DAV:  10    -0.301205913719E+03    0.51141E-04   -0.11141E-03  5423   0.174E-01    0.370E-02
DAV:  11    -0.301205914100E+03   -0.38109E-06   -0.16691E-04  5272   0.924E-02    0.188E-02
DAV:  12    -0.301205916059E+03   -0.19589E-05   -0.37013E-05  4328   0.447E-02
   1 F= -.30120592E+03 E0= -.30120590E+03  d E =-.288812E-04

Mo2XeO6, as DFT relaxed it:
Cc; a 10.315, b 10.381, c 7.282, α 90.0, β 134.4, γ 90.0
Mo 4a 0.498 0.530 0.487
Mo 4a 0.271 0.755 0.559
Xe 4a 0.500 0.878 0.255
O 4a 0.177 0.871 0.242
O 4a 0.816 0.874 0.253
O 4a 0.177 0.876 0.611
O 4a 0.817 0.871 0.885
O 4a 0.497 0.556 0.244
O 4a 0.497 0.193 0.253
Mo has 6 O at 1.76–2.14 Å; Xe has 18 O at 3.26–3.79 Å.

The relaxation of Mo2XeO6 on the coarser k-mesh, printed by the script:
step   energy/eV  volume/Å³  force/(eV/Å)  pressure/GPa  cycles
   1  -255.91892    278.858        0.4445         0.734       9
   2  -255.93969     278.72        0.0436        -0.189      11
   3  -255.94008    278.484        0.0104         0.033      11

VASP's OSZICAR for Mo2XeO6, on the final 5×4×4 k-mesh:
       N       E                     dE             d eps       ncg     rms          rms(c)
DAV:   1    -0.256727788915E+03   -0.25673E+03   -0.45033E+00  8098   0.159E+01    0.573E+00
DAV:   2    -0.256155615599E+03    0.57217E+00   -0.23141E+00  8588   0.184E+01    0.419E+00
DAV:   3    -0.255939618448E+03    0.21600E+00   -0.34933E-01  8301   0.674E+00    0.817E-01
DAV:   4    -0.255943051184E+03   -0.34327E-02   -0.63022E-02  7876   0.144E+00    0.345E-01
DAV:   5    -0.255943113608E+03   -0.62424E-04   -0.25539E-03  8156   0.510E-01    0.166E-01
DAV:   6    -0.255943084882E+03    0.28726E-04   -0.38129E-04  7900   0.174E-01    0.835E-02
DAV:   7    -0.255943044784E+03    0.40099E-04   -0.31176E-04  7805   0.153E-01    0.228E-02
DAV:   8    -0.255943039875E+03    0.49087E-05   -0.23663E-05  5316   0.675E-02
   1 F= -.25594304E+03 E0= -.25594304E+03  d E =-.125402E-51

MoXeO4, as DFT relaxed it:
P1; a 7.340, b 7.798, c 18.225, α 86.2, β 85.4, γ 89.9
Mo 0.701 0.444 0.048
Mo 0.984 0.045 0.886
Mo 0.202 0.444 0.048
Mo 0.983 0.544 0.887
Mo 0.201 0.944 0.047
Mo 0.484 0.544 0.887
Mo 0.702 0.944 0.047
Mo 0.484 0.045 0.886
Xe 0.520 0.119 0.496
Xe 0.550 0.616 0.474
Xe 0.274 0.788 0.671
Xe 0.907 0.680 0.270
Xe 0.025 0.884 0.478
Xe 0.398 0.933 0.296
Xe 0.779 0.328 0.663
Xe 0.896 0.184 0.279
O 0.188 0.446 0.140
O 0.269 0.304 0.727
O 0.269 0.268 0.664
O 0.000 0.536 0.795
O 0.728 0.501 0.917
O 0.958 0.488 0.019
O 0.705 0.224 0.034
O 0.679 0.449 0.139
O 0.204 0.224 0.034
O 0.095 0.402 0.501
O 0.003 0.374 0.451
O 0.505 0.536 0.796
O 0.228 0.502 0.916
O 0.958 0.986 0.017
O 0.981 0.265 0.900
O 0.981 0.765 0.898
O 0.686 0.952 0.138
O 0.765 0.800 0.726
O 0.767 0.850 0.662
O 0.504 0.041 0.794
O 0.228 0.001 0.915
O 0.457 0.987 0.018
O 0.204 0.723 0.036
O 0.179 0.954 0.138
O 0.704 0.723 0.035
O 0.437 0.436 0.280
O 0.311 0.418 0.327
O 0.001 0.041 0.794
O 0.728 0.001 0.916
O 0.457 0.487 0.017
O 0.482 0.765 0.898
O 0.481 0.265 0.899
Mo has 5 O at 1.67–2.18 Å, not counting any longer bonds; O–O contacts of 1.21 Å.

The relaxation of MoXeO4 on the coarser k-mesh, printed by the script:
step   energy/eV  volume/Å³  force/(eV/Å)  pressure/GPa  cycles
   1  -650.79201   1059.138        0.4744         0.143      23
   2  -650.80631   1043.718        0.4771         0.357      16
   3  -650.89252    1036.99        0.1404         0.066      17
   4  -650.89812   1038.784        0.0619         -0.04      12
   5  -650.90061   1038.828        0.0409        -0.027      12
   6  -650.90142   1037.385        0.0321         0.001      12

VASP's OSZICAR for MoXeO4, on the final 3×3×2 k-mesh:
       N       E                     dE             d eps       ncg     rms          rms(c)
DAV:   1     0.459766657697E+04    0.45977E+04   -0.19768E+05  9792   0.166E+03
DAV:   2    -0.941809379266E+02   -0.46918E+04   -0.43344E+04 14720   0.868E+02
DAV:   3    -0.854321794751E+03   -0.76014E+03   -0.74965E+03 14496   0.285E+02
DAV:   4    -0.891918315768E+03   -0.37597E+02   -0.37257E+02 14760   0.845E+01
DAV:   5    -0.893198358596E+03   -0.12800E+01   -0.12715E+01 15016   0.132E+01
DAV:   6    -0.893263558459E+03   -0.65200E-01   -0.64960E-01 15200   0.341E+00    0.672E+01
DAV:   7    -0.662761043488E+03    0.23050E+03   -0.68318E+01 14616   0.444E+01    0.324E+01
DAV:   8    -0.650091295552E+03    0.12670E+02   -0.10349E+02 16104   0.377E+01    0.193E+01
DAV:   9    -0.650446278474E+03   -0.35498E+00   -0.10257E+01 14912   0.140E+01    0.168E+01
DAV:  10    -0.652250847328E+03   -0.18046E+01   -0.17356E+00 15336   0.750E+00    0.160E+01
DAV:  11    -0.650907589017E+03    0.13433E+01   -0.27157E+00 15080   0.110E+01    0.470E+00
DAV:  12    -0.650941569591E+03   -0.33981E-01   -0.13160E+00 15304   0.457E+00    0.225E+00
DAV:  13    -0.650931444056E+03    0.10126E-01   -0.69589E-02 14920   0.136E+00    0.150E+00
DAV:  14    -0.650941032466E+03   -0.95884E-02   -0.16426E-02 14568   0.610E-01    0.957E-01
DAV:  15    -0.650936013076E+03    0.50194E-02   -0.12124E-02 15888   0.540E-01    0.253E-01
DAV:  16    -0.650935749918E+03    0.26316E-03   -0.58514E-03 15304   0.274E-01    0.237E-01
DAV:  17    -0.650935457078E+03    0.29284E-03   -0.48648E-04 14328   0.117E-01    0.164E-01
DAV:  18    -0.650935196389E+03    0.26069E-03   -0.17598E-04 13200   0.644E-02    0.818E-02
DAV:  19    -0.650934963686E+03    0.23270E-03   -0.22346E-04 13360   0.658E-02    0.372E-02
DAV:  20    -0.650934778563E+03    0.18512E-03   -0.34596E-04 13808   0.892E-02    0.425E-02
DAV:  21    -0.650934702253E+03    0.76310E-04   -0.17859E-04 12200   0.459E-02    0.524E-02
DAV:  22    -0.650934652358E+03    0.49895E-04   -0.63863E-05  9480   0.487E-02    0.125E-02
DAV:  23    -0.650934655329E+03   -0.29706E-05   -0.71877E-05 10048   0.247E-02
   1 F= -.65093466E+03 E0= -.65093466E+03  d E =-.123952E-13  mag=     7.9990

MoXe2O3, as DFT relaxed it:
P-1; a 4.758, b 11.841, c 13.655, α 67.2, β 81.6, γ 80.6
Mo 2i 0.589 0.337 0.057
Mo 2i 0.000 0.525 0.863
Xe 2i 0.431 0.229 0.442
Xe 2i 0.738 0.868 0.121
Xe 2i 0.923 0.983 0.692
Xe 2i 0.229 0.622 0.370
O 2i 0.332 0.377 0.174
O 2i 0.129 0.681 0.861
O 2i 0.820 0.486 0.248
O 2i 0.488 0.804 0.920
O 2i 0.828 0.377 0.927
O 2i 0.277 0.457 0.975
Mo has 5 O at 1.67–2.03 Å, not counting any longer bonds.

The relaxation of MoXe2O3 on the coarser k-mesh, printed by the script:
step   energy/eV  volume/Å³  force/(eV/Å)  pressure/GPa  cycles
   1  -395.35024    696.862        0.4944         0.251      11
   2  -395.34734    710.871        0.4781         0.147      12
   3  -395.39682    697.583        0.0819        -0.009      13
   4  -395.39891    697.615        0.0782         -0.01      13
   5  -395.40037     696.83        0.0115         0.025      12

VASP's OSZICAR for MoXe2O3, on the final 5×2×2 k-mesh:
       N       E                     dE             d eps       ncg     rms          rms(c)
DAV:   1    -0.395549476497E+03   -0.39555E+03   -0.41709E+00  3748   0.133E+01    0.287E+00
DAV:   2    -0.395427407954E+03    0.12207E+00   -0.47236E-01  4560   0.738E+00    0.183E+00
DAV:   3    -0.395406228566E+03    0.21179E-01   -0.78797E-02  4673   0.247E+00    0.815E-01
DAV:   4    -0.395405657310E+03    0.57126E-03   -0.13263E-02  4696   0.104E+00    0.443E-01
DAV:   5    -0.395406020222E+03   -0.36291E-03   -0.41012E-03  4504   0.454E-01    0.939E-02
DAV:   6    -0.395406004602E+03    0.15621E-04   -0.58746E-04  4584   0.192E-01    0.435E-02
DAV:   7    -0.395406005238E+03   -0.63652E-06   -0.15457E-04  4400   0.939E-02    0.274E-02
DAV:   8    -0.395406004399E+03    0.83978E-06   -0.23794E-05  2912   0.469E-02
   1 F= -.39540600E+03 E0= -.39540600E+03  d E =-.440773E-53

Mo3XeO9, as DFT relaxed it:
Pmn21; a 12.675, b 4.036, c 7.299, α 90.0, β 90.0, γ 90.0
Mo 4b 0.736 0.419 0.647
Mo 2a 0.000 0.585 0.853
Xe 2a 0.000 0.032 0.381
O 2a 0.000 0.009 0.871
O 4b 0.109 0.508 0.702
O 4b 0.105 0.511 0.060
O 4b 0.714 0.493 0.888
O 4b 0.254 0.996 0.638
Mo has 5 O at 1.71–2.04 Å, not counting any longer bonds.

The relaxation of Mo3XeO9 on the coarser k-mesh, printed by the script:
step   energy/eV  volume/Å³  force/(eV/Å)  pressure/GPa  cycles
   1  -360.45829    371.965         0.265         1.022       9
   2  -360.48725    374.049        0.0409        -0.136      11
   3   -360.4904    374.217        0.0132         0.006      11
   4  -360.63206    374.217        0.1777        -0.082       9
   5  -360.64544    373.396        0.0228        -0.033      10

VASP's OSZICAR for Mo3XeO9, on the final 6×3×2 k-mesh:
       N       E                     dE             d eps       ncg     rms          rms(c)
DAV:   1    -0.361737048675E+03   -0.36174E+03   -0.60318E+00  6720   0.171E+01    0.698E+00
DAV:   2    -0.360910435140E+03    0.82661E+00   -0.28897E+00  7296   0.173E+01    0.444E+00
DAV:   3    -0.360640953663E+03    0.26948E+00   -0.41696E-01  6856   0.616E+00    0.888E-01
DAV:   4    -0.360645431883E+03   -0.44782E-02   -0.87558E-02  6592   0.127E+00    0.294E-01
DAV:   5    -0.360645526848E+03   -0.94966E-04   -0.27882E-03  6968   0.372E-01    0.149E-01
DAV:   6    -0.360645466064E+03    0.60784E-04   -0.54332E-04  6448   0.170E-01    0.452E-02
DAV:   7    -0.360645448016E+03    0.18048E-04   -0.11214E-04  6056   0.845E-02    0.244E-02
DAV:   8    -0.360645446901E+03    0.11148E-05   -0.10442E-05  3056   0.257E-02
   1 F= -.36064545E+03 E0= -.36064545E+03  d E =-.125316E-20
